# A search for the easiest hydrolysis for Sr2EuMnCl8: Sr6Eu3Mn2CoCl24

Its self-consistent runs, the preliminary ones and those for corrections included. Energies and band edges depend on the program, functional, cutoff and k-points. VASP's pressures are less well converged than its energies
| Program | Functional | Cutoff (eV) | Cell | Å³/atom | k-points | Energy (eV) | Pressure (GPa) | Largest force (eV/Å) |
| --- | --- | --- | --- | --- | --- | --- | --- | --- |
| VASP | r2scan+rvv10 (spin) | 500 | Eu4Cl8 | 25.075 | 9 | −235.33068 |  | 0.0302 |
| VASP | r2scan+rvv10 (spin) | 600 | Eu4Cl8 | 24.428 | 6 | −235.44129 | 0.054 | 0.0033 |
| VASP | r2scan+rvv10 (spin) | 500 | Eu4Cl8 | 24.428 | 8 | −235.34396 |  | 0.0074 |
| VASP | r2scan+rvv10 (spin) | 500 | Eu4Cl8 | 24.428 | 8 | −235.35638 |  | 0.0045 |
| VASP | r2scan+rvv10 (spin) | 500 | Eu4Cl8 | 24.428 | 8 | −235.34145 |  | 0.0058 |
| VASP | r2scan+rvv10 (spin) | 500 | Eu4Cl8 | 24.428 | 8 | −235.34400 |  | 0.0056 |
| VASP | r2scan+rvv10 (spin) | 500 | Eu8Cl16 | 24.428 | 6 | −470.68820 |  | 0.0071 |
| VASP | r2scan+rvv10 (spin) | 600 | Eu4Cl8 | 24.428 | 22 | −235.44253 | 0.031 | 0.0042 |
| VASP | r2scan+rvv10 (spin) | 500 | Mn1Cl2 | 24.195 | 10 | −32.47869 |  | 0.0380 |
| VASP | r2scan+rvv10 (spin) | 600 | Mn1Cl2 | 22.569 | 8 | −32.50898 | 0.082 | 0.0157 |
| VASP | r2scan+rvv10 (spin) | 600 | Mn1Cl2 | 22.553 | 8 | −32.50903 | 0.002 | 0.0006 |
| VASP | r2scan+rvv10 (spin) | 500 | Mn2Cl4 | 22.553 | 13 | −64.99451 |  | 0.0136 |
| VASP | r2scan+rvv10 (spin) | 500 | Mn1Cl2 | 22.553 | 10 | −32.49599 |  | 0.0049 |
| VASP | r2scan+rvv10 (spin) | 500 | Mn2Cl4 | 22.553 | 8 | −64.99296 |  | 0.0046 |
| VASP | r2scan+rvv10 (spin) | 500 | Mn1Cl2 | 22.553 | 16 | −32.49585 |  | 0.0043 |
| VASP | r2scan+rvv10 (spin) | 500 | Mn2Cl4 | 22.553 | 21 | −64.99562 |  | 0.0139 |
| VASP | r2scan+rvv10 (spin) | 500 | Mn1Cl2 | 22.553 | 20 | −32.49615 |  | 0.0044 |
| VASP | r2scan+rvv10 (spin) | 500 | Mn4Cl8 | 22.553 | 13 | −129.99299 |  | 0.0293 |
| VASP | r2scan+rvv10 (spin) | 600 | Mn1Cl2 | 22.553 | 40 | −32.50900 | 0.149 | 0.0008 |
| VASP | r2scan+rvv10 (spin) | 500 | Eu1Sr4Cl10 | 28.568 | 4 | −217.69658 |  | 0.2325 |
| VASP | r2scan+rvv10 (spin) | 600 | Eu1Sr4Cl10 | 27.837 | 4 | −217.77226 | −0.000 | 0.0039 |
| VASP | r2scan+rvv10 (spin) | 500 | Eu2Sr8Cl20 | 27.837 | 7 | −435.47722 |  | 0.0055 |
| VASP | r2scan+rvv10 (spin) | 500 | Eu1Sr4Cl10 | 27.837 | 8 | −217.73949 |  | 0.0036 |
| VASP | r2scan+rvv10 (spin) | 500 | Eu1Sr4Cl10 | 27.837 | 4 | −217.73934 |  | 0.0028 |
| VASP | r2scan+rvv10 (spin) | 600 | Eu1Sr4Cl10 | 27.837 | 10 | −217.77260 | 0.073 | 0.0040 |
| VASP | r2scan+rvv10 (spin) | 500 | Cl4Eu1Sr1 | 28.695 | 9 | −98.47194 |  | 0.0427 |
| VASP | r2scan+rvv10 (spin) | 600 | Cl4Eu1Sr1 | 27.600 | 9 | −98.52616 | 0.017 | 0.0080 |
| VASP | r2scan+rvv10 (spin) | 500 | Cl8Eu2Sr2 | 27.600 | 5 | −197.00277 |  | 0.0086 |
| VASP | r2scan+rvv10 (spin) | 500 | Cl4Eu1Sr1 | 27.600 | 10 | −98.50251 |  | 0.0089 |
| VASP | r2scan+rvv10 (spin) | 500 | Cl4Eu1Sr1 | 27.600 | 9 | −98.50230 |  | 0.0088 |
| VASP | r2scan+rvv10 (spin) | 500 | Cl8Eu2Sr2 | 27.600 | 6 | −197.00473 |  | 0.0084 |
| VASP | r2scan+rvv10 (spin) | 600 | Cl4Eu1Sr1 | 27.600 | 20 | −98.52682 | 0.097 | 0.0079 |
| VASP | r2scan+rvv10 (spin) | 500 | Sr2Mn2Cl8 | 26.365 | 5 | −144.27684 |  | 0.0433 |
| VASP | r2scan+rvv10 (spin) | 600 | Sr2Mn2Cl8 | 25.740 | 5 | −144.32849 | 0.026 | 0.0086 |
| VASP | r2scan+rvv10 (spin) | 500 | Sr2Mn2Cl8 | 25.740 | 5 | −144.30629 |  | 0.0113 |
| VASP | r2scan+rvv10 (spin) | 500 | Sr2Mn2Cl8 | 25.740 | 5 | −144.29822 |  | 0.0081 |
| VASP | r2scan+rvv10 (spin) | 500 | Sr4Mn4Cl16 | 25.740 | 10 | −288.59820 |  | 0.0110 |
| VASP | r2scan+rvv10 (spin) | 500 | Sr2Mn2Cl8 | 25.740 | 9 | −144.29520 |  | 0.0074 |
| VASP | r2scan+rvv10 (spin) | 600 | Sr2Mn2Cl8 | 25.740 | 14 | −144.33657 | 0.076 | 0.0154 |
| VASP | r2scan+rvv10 (spin) | 500 | Eu1Sr4Cl10 | 28.857 | 6 | −217.67087 |  | 0.1226 |
| VASP | r2scan+rvv10 (spin) | 600 | Eu1Sr4Cl10 | 27.818 | 6 | −217.77104 | 0.036 | 0.0255 |
| VASP | r2scan+rvv10 (spin) | 500 | Eu2Sr8Cl20 | 27.818 | 8 | −435.47432 |  | 0.0251 |
| VASP | r2scan+rvv10 (spin) | 500 | Eu1Sr4Cl10 | 27.818 | 10 | −217.73800 |  | 0.0250 |
| VASP | r2scan+rvv10 (spin) | 500 | Eu1Sr4Cl10 | 27.818 | 6 | −217.73964 |  | 0.0246 |
| VASP | r2scan+rvv10 (spin) | 600 | Eu1Sr4Cl10 | 27.818 | 10 | −217.77109 | 0.097 | 0.0245 |
| VASP | r2scan+rvv10 (spin) | 500 | Mn2Sr1Cl6 | 25.849 | 7 | −104.58646 |  | 0.0279 |
| VASP | r2scan+rvv10 (spin) | 600 | Mn2Sr1Cl6 | 25.276 | 7 | −104.63004 | 0.004 | 0.0038 |
| VASP | r2scan+rvv10 (spin) | 500 | Mn2Sr1Cl6 | 25.276 | 7 | −104.59479 |  | 0.0063 |
| VASP | r2scan+rvv10 (spin) | 500 | Mn2Sr1Cl6 | 25.276 | 7 | −104.59899 |  | 0.0012 |
| VASP | r2scan+rvv10 (spin) | 500 | Mn4Sr2Cl12 | 25.276 | 4 | −209.19802 |  | 0.0023 |
| VASP | r2scan+rvv10 (spin) | 500 | Mn2Sr1Cl6 | 25.276 | 8 | −104.59686 |  | 0.0000 |
| VASP | r2scan+rvv10 (spin) | 600 | Mn2Sr1Cl6 | 25.276 | 18 | −104.63051 | 0.112 | 0.0023 |
| VASP | r2scan+rvv10 (spin) | 500 | Sr4Cl8 | 25.865 | 9 | −159.07157 |  | 0.0276 |
| VASP | r2scan+rvv10 | 600 | Sr4Cl8 | 25.288 | 6 | −159.10204 | 0.019 | 0.0057 |
| VASP | r2scan+rvv10 | 600 | Sr4Cl8 | 25.288 | 20 | −159.10289 | 0.094 | 0.0059 |
| VASP | r2scan+rvv10 (spin) | 500 | Sr1Cl2 | 28.430 | 8 | −39.74294 |  | 0.0000 |
| VASP | r2scan+rvv10 | 600 | Sr1Cl2 | 27.998 | 8 | −39.74831 | −0.010 | 0.0000 |
| VASP | r2scan+rvv10 | 600 | Sr1Cl2 | 27.998 | 16 | −39.74834 | 0.054 | 0.0000 |
| VASP | r2scan+rvv10 | 600 | O1H2 | 650.000 | 1 | −15.06426 | −0.002 | 0.0012 |
| VASP | r2scan+rvv10 | 600 | O1H2 | 650.000 | 1 | −15.06427 | −0.002 | 0.0012 |
| VASP | r2scan+rvv10 | 600 | Cl1H1 | 975.000 | 1 | −10.09776 | −0.000 | 0.0006 |
| VASP | r2scan+rvv10 | 600 | Cl1H1 | 975.000 | 1 | −10.09773 | −0.000 | 0.0006 |
| VASP | r2scan+rvv10 (spin) | 500 | Mn4H4Cl4O4 | 14.787 | 10 | −148.82067 |  | 0.0446 |
| VASP | r2scan+rvv10 (spin) | 600 | Mn4H4Cl4O4 | 14.582 | 8 | −148.89099 | 0.023 | 0.0104 |
| VASP | r2scan+rvv10 (spin) | 500 | Mn4H4Cl4O4 | 14.582 | 10 | −148.86551 |  | 0.0647 |
| VASP | r2scan+rvv10 (spin) | 500 | Mn4H4Cl4O4 | 14.582 | 10 | −148.82944 |  | 0.0552 |
| VASP | r2scan+rvv10 (spin) | 500 | Mn4H4Cl4O4 | 14.582 | 10 | −148.87822 |  | 0.0782 |
| VASP | r2scan+rvv10 (spin) | 500 | Mn8H8Cl8O8 | 14.582 | 6 | −297.70075 |  | 0.0573 |
| VASP | r2scan+rvv10 (spin) | 500 | Mn4H4Cl4O4 | 14.582 | 11 | −148.82953 |  | 0.0556 |
| VASP | r2scan+rvv10 (spin) | 600 | Mn4H4Cl4O4 | 14.582 | 32 | −148.94022 | −0.223 | 0.0637 |
| VASP | r2scan+rvv10 (spin) | 500 | Cl10Eu4 | 25.469 | 6 | −250.91174 |  | 0.0687 |
| VASP | r2scan+rvv10 (spin) | 600 | Cl10Eu4 | 24.952 | 12 | −251.00102 | −0.020 | 0.0089 |
| VASP | r2scan+rvv10 (spin) | 500 | Cl10Eu4 | 24.952 | 17 | −250.91765 |  | 0.0137 |
| VASP | r2scan+rvv10 (spin) | 500 | Cl10Eu4 | 24.952 | 17 | −250.93567 |  | 0.0099 |
| VASP | r2scan+rvv10 (spin) | 500 | Cl10Eu4 | 24.952 | 17 | −250.92375 |  | 0.0104 |
| VASP | r2scan+rvv10 (spin) | 500 | Cl10Eu4 | 24.952 | 17 | −250.91380 |  | 0.0112 |
| VASP | r2scan+rvv10 (spin) | 600 | Cl10Eu4 | 24.952 | 50 | −251.00104 | 0.069 | 0.0091 |
| VASP | r2scan+rvv10 (spin) | 500 | Sr10Cl20 | 27.607 | 5 | −397.52460 |  | 0.0449 |
| VASP | r2scan+rvv10 | 600 | Sr10Cl20 | 26.909 | 3 | −397.60435 | 0.050 | 0.0081 |
| VASP | r2scan+rvv10 | 600 | Sr10Cl20 | 26.909 | 8 | −397.60820 | 0.094 | 0.0077 |
| VASP | r2scan+rvv10 (spin) | 500 | Mn16O24 | 10.415 | 4 | −453.12808 |  | 4.1524 |
| VASP | r2scan+rvv10 (spin) | 600 | Mn16O24 | 10.373 | 4 | −480.54117 | −0.029 | 0.0261 |
| VASP | r2scan+rvv10 (spin) | 500 | Mn16O24 | 10.373 | 7 | −478.94469 |  | 0.3851 |
| VASP | r2scan+rvv10 (spin) | 500 | Mn16O24 | 10.373 | 7 | −480.37016 |  | 0.0351 |
| VASP | r2scan+rvv10 (spin) | 500 | Mn16O24 | 10.373 | 14 | −479.34915 |  | 0.3776 |
| VASP | r2scan+rvv10 (spin) | 600 | Mn16O24 | 10.334 | 10 | −479.89251 | −0.004 | 0.0186 |
| VASP | r2scan+rvv10 (spin) | 600 | Mn16O24 | 10.373 | 11 | −480.52871 | −0.056 | 0.0249 |
| VASP | r2scan+rvv10 (spin) | 600 | Mn16O24 | 10.334 | 21 | −479.89215 | −0.000 | 0.0184 |
